# Phonons of SrBrCl in DFT: BaSr2Br3Cl3

Calculated with VASP (r²SCAN+rVV10) and phonopy.

## The displacements

| Run | Atom | Displacement (Å) | Energy above the undisplaced cell (meV) | Restoring force over displacement (eV/Å²) | Electronic steps |
| --- | --- | --- | --- | --- | --- |
| 1 | Cl 1 | −0.0130 −0.0152 0.0000 | 0.93 | 3.956 | 8 |
| 2 | Cl 1 | 0.0131 0.0000 −0.0152 | 0.45 | 4.120 | 8 |
| 3 | Br 17 | −0.0130 −0.0152 0.0000 | 0.54 | 2.686 | 8 |
| 4 | Br 17 | 0.0131 0.0000 −0.0152 | 0.52 | 2.534 | 8 |
| 5 | Sr 33 | −0.0130 −0.0152 0.0000 | 0.68 | 3.861 | 8 |
| 6 | Sr 33 | 0.0131 0.0000 −0.0152 | 1.17 | 4.708 | 8 |
| 7 | Cl 1 | 0.0130 0.0152 0.0000 | 0.68 | 3.984 | 8 |
| 8 | Cl 1 | −0.0131 0.0000 0.0152 | 1.17 | 4.014 | 8 |
| 9 | Br 17 | 0.0130 0.0152 0.0000 | 0.55 | 2.654 | 8 |
| 10 | Br 17 | −0.0131 0.0000 0.0152 | 0.50 | 2.539 | 8 |
| 11 | Sr 33 | 0.0130 0.0152 0.0000 | 0.89 | 3.903 | 8 |
| 12 | Sr 33 | −0.0131 0.0000 0.0152 | 0.73 | 4.747 | 8 |

## The run that the report quotes

```
DAV:   2    -0.743301251858E+03   -0.12360E-01   -0.21097E-01   560   0.113E+00    0.138E+01
DAV:   3    -0.743300509632E+03    0.74223E-03   -0.78921E-02   544   0.603E-01    0.165E+00
DAV:   4    -0.743301567699E+03   -0.10581E-02   -0.95338E-03   560   0.212E-01    0.472E-01
DAV:   5    -0.743301510226E+03    0.57473E-04   -0.66399E-04   632   0.572E-02    0.210E-01
DAV:   6    -0.743301524781E+03   -0.14556E-04   -0.28443E-04   560   0.304E-02    0.968E-02
DAV:   7    -0.743301530967E+03   -0.61859E-05   -0.13169E-05   520   0.895E-03    0.295E-02
DAV:   8    -0.743301532236E+03   -0.12683E-05   -0.22773E-06   360   0.432E-03
   1 F= -.74330153E+03 E0= -.74330153E+03  d E =-.865754E-31
```

```
  FREE ENERGIE OF THE ION-ELECTRON SYSTEM (eV)
  ---------------------------------------------------
  free  energy   TOTEN  =      -743.30153224 eV

  energy  without entropy=     -743.30153224  energy(sigma->0) =     -743.30153224
 POSITION                                       TOTAL-FORCE (eV/Angst)
 -----------------------------------------------------------------------------------
      1.12984     -3.41840      3.94044        -0.001018      0.000000      0.006907
      1.12984     -7.97626      3.94044         0.008991      0.001747     -0.016772
      8.96896     -3.41840      3.94044         0.009512      0.000000     -0.016865
      1.12984     -7.97626     -5.15658         0.008991     -0.001747     -0.016772
      6.70929     -1.13947      5.15658        -0.010404      0.000701      0.015667
     -1.12984     -5.69733     -3.94044        -0.010404     -0.000701      0.015667
      6.70929     -1.13947     -3.94044        -0.007422     -0.001311      0.013321
      6.70929     -5.69733     -3.94044        -0.007422      0.001311      0.013321
     10.62885     -1.13947     -0.60807        -0.009269     -0.000432     -0.016677
      2.78972     -5.69733      8.48895        -0.009269      0.000432     -0.016677
      2.78972     -1.13947     -0.60807        -0.015777     -0.012168     -0.004240
      2.78972     -5.69733     -0.60807        -0.015777      0.012168     -0.004240
      5.04940     -3.41840      0.60807        -0.005955      0.000000      0.021732
      5.04940     -7.97626      0.60807         0.011145     -0.002273      0.017819
      5.04940     -3.41840     -8.48895         0.010812      0.000000      0.017301
     -2.78972     -7.97626      0.60807         0.011145      0.002273      0.017819
      8.05333     -3.41840     -1.53642         0.001936      0.000000     -0.002468
      0.21421     -7.97626      7.56060        -0.001554      0.000556      0.000275
      0.21421     -3.41840     -1.53642        -0.003374      0.000000      0.004778
      0.21421     -7.97626     -1.53642        -0.001554     -0.000556      0.000275
      7.62491     -1.13947      1.53642         0.001965      0.001659      0.000328
      7.62491     -5.69733      1.53642         0.001965     -0.001659      0.000328
      7.62491     -1.13947     -7.56060        -0.003921      0.000757      0.003058
     -0.21421     -5.69733      1.53642        -0.003921     -0.000757      0.003058
      3.70535     -1.13947      3.01209        -0.002551     -0.000348      0.002500
      3.70535     -5.69733      3.01209        -0.002551      0.000348      0.002500
     11.54447     -1.13947      3.01209         0.001779      0.000004     -0.000433
      3.70535     -5.69733     -6.08493         0.001779     -0.000004     -0.000433
      4.13377     -3.41840      6.08493        -0.002844      0.000000     -0.000931
     -3.70535     -7.97626     -3.01209        -0.000510      0.001432     -0.001316
      4.13377     -3.41840     -3.01209         0.000969      0.000000     -0.003622
      4.13377     -7.97626     -3.01209        -0.000510     -0.001432     -0.001316
      2.07989     -3.41840      1.14148         0.051706      0.000000     -0.065916
      2.09294     -7.97626      1.12633        -0.005163      0.000669      0.003422
      9.93207     -3.41840      1.12633        -0.010075      0.000000      0.008542
     -5.74618     -7.97626      1.12633        -0.005163     -0.000669      0.003422
     13.58530     -1.13947     -1.12633         0.008213      0.000238     -0.011097
     -2.09294     -5.69733     -1.12633         0.008213     -0.000238     -0.011097
      5.74618     -1.13947     -1.12633         0.001659     -0.005271     -0.003125
      5.74618     -5.69733     -1.12633         0.001659      0.005271     -0.003125
      9.66574     -1.13947     -3.42218         0.010333      0.005910      0.013248
      1.82662     -5.69733      5.67484         0.010333     -0.005910      0.013248
      9.66574     -1.13947      5.67484         0.010190     -0.002376      0.013322
      1.82662     -5.69733     -3.42218         0.010190      0.002376      0.013322
      6.01250     -3.41840      3.42218        -0.007854      0.000000     -0.013714
     -1.82662     -7.97626     -5.67484        -0.009125      0.002244     -0.005946
      6.01250     -3.41840     -5.67484        -0.020970      0.000000     -0.002451
     -1.82662     -7.97626      3.42218        -0.009125     -0.002244     -0.005946
 -----------------------------------------------------------------------------------
    total drift:                                0.000018     -0.000003      0.000042
```

## Frequencies at the wave vectors that the supercell holds, in THz

(0.250, 0.500, 0.500): 1.75 1.75 1.91 1.91 2.02 2.02 2.02 2.02 2.47 2.47 2.62 2.62 2.82 2.82 2.88 2.88 3.13 3.13 3.15 3.15 3.63 3.63 3.93 3.93 4.86 4.86 5.12 5.12 5.54 5.54 5.98 5.98 6.22 6.22 6.25 6.25

(0.500, 0.000, 0.000): 2.01 2.01 2.12 2.12 2.14 2.14 2.35 2.35 2.53 2.53 2.54 2.54 2.65 2.65 2.80 2.80 2.93 2.93 3.31 3.31 3.81 3.81 3.82 3.82 4.85 4.85 4.93 4.93 5.70 5.70 5.72 5.72 6.13 6.13 6.22 6.22

Further known sources of error: the mesh of k-points or wave vectors.
